# Inelastic neutron scattering: MnAsTe4F, polymorph S26

The nominal charges in MnAsTe4F are Mn +4, As +5, Te -2 and F -1.

Inelastic neutron scattering of polymorph S26: peaks of a powder's coherent one-phonon spectrum at 20 K, from the learned potential's phonons, averaged over Q from 2 to 10 1/Å
A peak is a bin, 0.65 meV wide, that stands over three combined standard errors above the dip between it and any higher one. The search starts after the first bin that lies wholly above 0.1 THz, and at most the ten highest are listed.
| Energy (meV) | THz | S (fm² per meV and atom) | Standard error of S over ten batches of directions |
| --- | --- | --- | --- |
| 4.2 | 1.02 | 0.2280 | ±0.0109 |
| 16.5 | 4.00 | 0.0634 | ±0.0021 |
| 17.8 | 4.31 | 0.1113 | ±0.0027 |
| 19.1 | 4.63 | 0.0828 | ±0.0021 |
| 20.4 | 4.94 | 0.1190 | ±0.0029 |
| 22.4 | 5.41 | 0.0792 | ±0.0015 |
| 23.7 | 5.73 | 0.0733 | ±0.0019 |
| 25.0 | 6.04 | 0.0354 | ±0.0009 |
| 26.9 | 6.51 | 0.0999 | ±0.0021 |
| 36.7 | 8.87 | 0.0349 | ±0.0015 |

Limits and warnings
The bars cover the sampling alone. Incoherent scattering, absorption, scattering by several phonons and the modes' widths are left out, as is which Q and E an instrument can reach.
For these phonons DFT's structure of S26 was relaxed afresh in the learned potential, which changed it by −1.8% in volume and up to 0.46 Å in an atom's place. The phonons are those of the result, which can differ from the search's structure too.
With the force constants interpolated between the supercell's own wave vectors, S26 has imaginary modes down to 0.43i THz, which are left out of any sum that meets them. At q = (0, 0, 1/2) in the conventional cell's reciprocal axes, interpolation gives 0.43i THz, and a supercell that holds that wave vector gives 0.34 THz. So that mode is an artefact of the interpolation. False softness tends to overstate the atoms' thermal motion, and makes other values that hang on the lowest modes less sure.
In S26 40% of the rms force at 600 K isn't harmonic, so its values at that temperature and above are rough.
No separate long-range electric term is added to the phonons, so the splitting of longitudinal from transverse optical modes is missing at Γ and rough near it.
The potential has no spins, and magnetic scattering is left out.

Wall time and hardware
The phonons, the pair distributions and the neutron spectra together, in the learned potential, for S26 (14 atoms in the cell): 5 s on one H100 and 20 CPU cores, both shared with up to five other calculations.
